# Inelastic neutron scattering: Li4Fe2SnBr14, polymorph F3

The nominal charges in Li4Fe2SnBr14 are Li +1, Fe +3, Sn +4 and Br -1.

Inelastic neutron scattering of polymorph F3: peaks of a powder's coherent one-phonon spectrum at 20 K, from the learned potential's phonons, averaged over Q from 2 to 10 1/Å
Polymorph F3's values are those of ordering S18 (C2/m, 21 atoms) alone. It stands for 100% of the weight at 300 K, which is its own and that of any other orderings that weren't calculated and are assigned to it. It is periodic, so disorder among the sites isn't included.
A peak is a bin, 0.51 meV wide, that stands over three combined standard errors above the dip between it and any higher one. The search starts after the first bin that lies wholly above 0.1 THz, and at most the ten highest are listed.
| Energy (meV) | THz | S (fm² per meV and atom) | Standard error of S over ten batches of directions |
| --- | --- | --- | --- |
| 4.9 | 1.18 | 0.2796 | ±0.0067 |
| 7.4 | 1.80 | 0.3192 | ±0.0064 |
| 9.5 | 2.30 | 0.3163 | ±0.0098 |
| 13.1 | 3.17 | 0.2181 | ±0.0048 |
| 14.1 | 3.42 | 0.1964 | ±0.0044 |
| 15.2 | 3.66 | 0.2275 | ±0.0050 |
| 18.7 | 4.53 | 0.0609 | ±0.0008 |
| 22.9 | 5.53 | 0.0719 | ±0.0039 |
| 23.9 | 5.77 | 0.0923 | ±0.0021 |
| 24.9 | 6.02 | 0.0684 | ±0.0027 |

Limits and warnings
The bars cover the sampling alone. Incoherent scattering, absorption, scattering by several phonons and the modes' widths are left out, as is which Q and E an instrument can reach.
In F3 47% of the rms force at 600 K isn't harmonic, so its values at that temperature and above are rough.
For Li in F3 51% of the rms force isn't harmonic at 300 K, so that element's motion is rough from there.
No separate long-range electric term is added to the phonons, so the splitting of longitudinal from transverse optical modes is missing at Γ and rough near it.
The potential has no spins, and magnetic scattering is left out.

Wall time and hardware
The phonons, the pair distributions and the neutron spectra together, in the learned potential, for F3 (21 atoms in the cell): 8 s on one H100 and 20 CPU cores, both shared with up to five other calculations.
